# Thermal expansion and heat capacity: Y12ZnSn4, polymorph S16

Y12ZnSn4 is treated as an alloy, with no charges.

Thermal expansion and heat capacity of polymorph S16, from harmonic phonons in the learned potential
| At 300 K | Value | Error bar | The bar covers |
| --- | --- | --- | --- |
| Volume expansion, first order (10⁻⁶/K) | 34.4 | ±1.3 | supercell, mesh and strain; the two theories; the potential against DFT |
| Volume expansion, quasi-harmonic over volume (10⁻⁶/K) | 35.2 | ±1.1 | the two theories; the fit's range; the potential against DFT |
| Grüneisen parameter, αBV/Cv | 1.40 | ±0.04 | supercell, mesh and strain; the two theories; the potential against DFT |
| Cp (J/(K mol of atoms)) | 24.60 | ±0.03 | supercell, mesh and strain; the expansion's bar |
| Vibrational entropy (J/(K mol of atoms)) | 41.81 | ±0.13 | supercell, mesh and strain; the potential against DFT |
| Static bulk modulus (GPa) | 58.5 | ±0.6 | supercell, mesh and strain; the potential against DFT |
| Bulk modulus, quasi-harmonic over volume (GPa) | 55.3 | ±0.7 | the fit's range; the potential against DFT |
| Cp (J/(g K)) | 0.260 | ±0.001 | supercell, mesh and strain; the expansion's bar |
| Debye temperature of the hot limit, from the mean square frequency (K) | 227 | not calculated | nothing |

Linear expansion of S16 at 300 K, to first order (10⁻⁶/K)
| Run | Along a | Along b | Along c | Least principal value | Middle | Greatest |
| --- | --- | --- | --- | --- | --- | --- |
| Main | 9.8 | 9.8 | 14.8 | 9.8 | 9.8 | 14.8 |
| Repeated with other settings | 9.3 | 9.3 | 15.0 | 9.3 | 9.3 | 15.0 |

Against temperature
| T (K) | Volume expansion, first order (10⁻⁶/K) | Volume expansion, quasi-harmonic over volume (10⁻⁶/K) | Cp, first order (J/(g K)) | Bulk modulus, quasi-harmonic over volume (GPa) |
| --- | --- | --- | --- | --- |
| 100 | 28.0 | 27.3 | 0.209 | 57.4 |
| 200 | 33.2 | 33.2 | 0.250 | 56.3 |
| 300 | 34.4 | 35.2 | 0.260 | 55.3 |
| 400 | 34.8 | 36.5 | 0.265 | 54.2 |
| 600 | 35.1 | 38.9 | 0.270 | 52.0 |
| 900 | 35.2 | 42.6 | 0.275 | 48.6 |

Sources of the error bar on the first-order volume expansion of S16, added in quadrature
| Source | Arithmetic | Change (10⁻⁶/K) |
| --- | --- | --- |
| supercell, mesh and strain | 33.58 − 34.39 | −0.81 |
| the two theories | 35.21 − 34.39 | 0.82 |
| the potential against DFT | 34.39 × (0.99²/1.00 − 1) | −0.68 |

Limits and warnings
No bar covers anharmonicity beyond the quasi-harmonic level or the functional's error. The test against DFT enters only as overall ratios of the forces in a fixed cell, and strains nothing, so the potential's error can be far over these bars, most of all in the bulk modulus.
Values above room temperature assume that the phase survives. The electrons' heat capacity is left out.

Wall time and hardware
The relaxation and the phonons at rest, under strain and at each volume, with their tests, in the learned potential, for S16 (17 atoms in the cell): 47 s on one H100 and 20 CPU cores, both shared with up to five other calculations.
